# A pull to the peak of the stress for S6: CoSn4S2N2O12

Its self-consistent runs, the preliminary ones and those for corrections included. Energies and band edges depend on the cutoff and k-points, and different programs and functionals share no zero. A gap that is reported also takes in k-points off these meshes
| Program | Functional | Cutoff (eV) | Cell | Å³/atom | k-points | Energy (eV) | Band edges on its mesh (eV) | Pressure (GPa) | Largest force (eV/Å) |
| --- | --- | --- | --- | --- | --- | --- | --- | --- | --- |
| Our DFT code | r2scan+rvv10 (spin) | 500 | Co2Sn8N4S4O24 | 14.040 | 10 | −77348.24710 | 6.5031 7.0710 | −0.245 | 0.4886 |
| Our DFT code | r2scan+rvv10 (spin) | 500 | Co2Sn8N4S4O24 | 13.994 | 20 | −77348.26082 | 6.5779 7.1192 | 0.001 | 0.0031 |
| Our DFT code | r2scan+rvv10 (spin) | 500 | Co2Sn8N4S4O24 | 13.994 | 52 | −77348.26081 | 6.5779 7.1192 | 0.001 | 0.0030 |
| Our DFT code | r2scan+rvv10 (spin) | 500 | Co2Sn8N4S4O24 | 13.994 | 38 | −77348.26080 | 6.5779 7.1192 | 0.001 | 0.0031 |
| Our DFT code | r2scan+rvv10 (spin) | 500 | Co2Sn8N4S4O24 | 14.055 | 31 | −77348.24611 | 6.4971 7.0643 | −0.157 | 0.0010 |
| Our DFT code | r2scan+rvv10 (spin) | 500 | Co2Sn8N4S4O24 | 14.196 | 31 | −77348.22629 | 6.3435 6.8907 | −0.852 | 0.0020 |
| Our DFT code | r2scan+rvv10 (spin) | 500 | Co2Sn8N4S4O24 | 14.196 | 31 | −77348.24261 | 6.3677 6.9219 | −0.351 | 0.0013 |
| Our DFT code | r2scan+rvv10 (spin) | 500 | Co2Sn8N4S4O24 | 14.054 | 31 | −77348.23453 | 6.5104 7.0814 | 0.118 | 0.0022 |
| Our DFT code | r2scan+rvv10 (spin) | 500 | Co2Sn8N4S4O24 | 14.054 | 31 | −77348.24250 | 6.4965 7.0647 | −0.149 | 0.0015 |
| Our DFT code | r2scan+rvv10 (spin) | 500 | Co2Sn8N4S4O24 | 14.054 | 31 | −77348.22930 | 6.5009 7.0634 | −0.158 | 0.0019 |
| Our DFT code | r2scan+rvv10 (spin) | 500 | Co2Sn8N4S4O24 | 14.057 | 31 | −77348.24693 | 6.4909 7.0570 | −0.256 | 0.0023 |
| Our DFT code | r2scan+rvv10 (spin) | 500 | Co2Sn8N4S4O24 | 14.235 | 31 | −77348.03685 | 6.2838 6.8610 | −1.040 | 0.0015 |
| Our DFT code | r2scan+rvv10 (spin) | 500 | Co2Sn8N4S4O24 | 14.260 | 31 | −77348.03706 | 6.2618 6.8375 | −1.044 | 0.0011 |
| Our DFT code | r2scan+rvv10 (spin) | 500 | Co2Sn8N4S4O24 | 14.515 | 31 | −77347.36992 | 5.9543 6.5390 | −2.079 | 0.0068 |
| Our DFT code | r2scan+rvv10 (spin) | 500 | Co2Sn8N4S4O24 | 14.750 | 31 | −77346.32052 | 5.6294 6.2622 | −2.857 | 0.0098 |
| Our DFT code | r2scan+rvv10 (spin) | 500 | Co2Sn8N4S4O24 | 14.835 | 31 | −77346.32305 | 5.5609 6.1928 | −2.814 | 0.0058 |
| Our DFT code | r2scan+rvv10 (spin) | 500 | Co2Sn8N4S4O24 | 15.140 | 31 | −77345.08524 | 5.1909 5.8664 | −2.926 | 0.0097 |
| Our DFT code | r2scan+rvv10 (spin) | 500 | Co2Sn8N4S4O24 | 15.261 | 31 | −77345.08892 | 5.1047 5.7564 | −3.067 | 0.0114 |
| Our DFT code | r2scan+rvv10 (spin) | 500 | Co2Sn8N4S4O24 | 15.677 | 31 | −77343.77497 | 4.8140 5.3589 | −3.266 | 0.0059 |
| Our DFT code | r2scan+rvv10 (spin) | 500 | Co2Sn8N4S4O24 | 15.612 | 31 | −77343.77660 | 4.8587 5.4056 | −3.296 | 0.0054 |
| Our DFT code | r2scan+rvv10 (spin) | 500 | Co2Sn8N4S4O24 | 15.615 | 31 | −77343.77662 | 4.8563 5.4044 | −3.297 | 0.0091 |
| Our DFT code | r2scan+rvv10 (spin) | 500 | Co2Sn8N4S4O24 | 15.958 | 31 | −77342.55931 | 4.2717 5.2447 | −3.269 | 0.0335 |
| Our DFT code | r2scan+rvv10 (spin) | 500 | Co2Sn8N4S4O24 | 15.958 | 31 | −77342.55945 | 4.2722 5.2443 | −3.267 | 0.0055 |
| Our DFT code | r2scan+rvv10 (spin) | 500 | Co2Sn8N4S4O24 | 15.943 | 31 | −77342.57023 | 4.2776 5.2741 | −2.999 | 0.0104 |
| Our DFT code | r2scan+rvv10 (spin) | 500 | Co2Sn8N4S4O24 | 15.973 | 31 | −77342.57083 | 4.2585 5.2559 | −2.956 | 0.0098 |
| Our DFT code | r2scan+rvv10 (spin) | 500 | Co2Sn8N4S4O24 | 15.972 | 31 | −77342.57105 | 4.2580 5.2558 | −2.956 | 0.0076 |
| Our DFT code | r2scan+rvv10 (spin) | 500 | Co2Sn8N4S4O24 | 15.953 | 31 | −77342.57445 | 4.2513 5.2557 | −2.939 | 0.0051 |
| Our DFT code | r2scan+rvv10 (spin) | 500 | Co2Sn8N4S4O24 | 15.863 | 18 | −77342.57322 | 4.3149 5.3144 | −2.992 | 0.0063 |
| Our DFT code | r2scan+rvv10 (spin) | 500 | Co2Sn8N4S4O24 | 15.863 | 31 | −77342.57326 | 4.3150 5.3144 | −2.992 | 0.0063 |
| Our DFT code | r2scan+rvv10 (spin) | 500 | Co2Sn8N4S4O24 | 15.846 | 31 | −77342.57691 | 4.3298 5.3321 | −2.956 | 0.0067 |
| Our DFT code | r2scan+rvv10 (spin) | 500 | Co2Sn8N4S4O24 | 15.822 | 18 | −77342.57788 | 4.3454 5.3492 | −2.958 | 0.0028 |
| Our DFT code | r2scan+rvv10 (spin) | 500 | Co2Sn8N4S4O24 | 15.439 | 31 | −77344.44286 | 5.0097 5.5711 | −3.188 | 0.0044 |
| Our DFT code | r2scan+rvv10 (spin) | 500 | Co2Sn8N4S4O24 | 15.450 | 31 | −77344.54612 |  | −3.524 | 0.0035 |
| Our DFT code | r2scan+rvv10 (spin) | 500 | Co2Sn8N4S4O24 | 15.410 | 31 | −77344.70722 |  | −3.607 | 0.0113 |
| Our DFT code | r2scan+rvv10 (spin) | 500 | Co2Sn8N4S4O24 | 14.902 | 31 | −77344.72958 |  | −3.183 | 0.0085 |
| Our DFT code | r2scan+rvv10 (spin) | 500 | Co2Sn8N4S4O24 | 14.981 | 31 | −77344.73769 |  | −3.309 | 0.0091 |
| Our DFT code | r2scan+rvv10 (spin) | 500 | Co2Sn8N4S4O24 | 14.947 | 31 | −77344.74024 |  | −3.291 | 0.0095 |
| Our DFT code | r2scan+rvv10 (spin) | 500 | Co2Sn8N4S4O24 | 15.724 | 31 | −77343.15930 | 4.4647 5.4385 | −3.091 | 0.0971 |
| Our DFT code | r2scan+rvv10 (spin) | 500 | Co2Sn8N4S4O24 | 15.724 | 31 | −77343.16669 | 4.4568 5.4403 | −3.062 | 0.0073 |
| Our DFT code | r2scan+rvv10 (spin) | 500 | Co2Sn8N4S4O24 | 15.757 | 31 | −77343.16866 | 4.4315 5.4253 | −2.946 | 0.0029 |
| Our DFT code | r2scan+rvv10 (spin) | 500 | Co2Sn8N4S4O24 | 15.782 | 31 | −77343.16874 | 4.4123 5.4086 | −2.930 | 0.0077 |
| Our DFT code | r2scan+rvv10 (spin) | 500 | Co2Sn8N4S4O24 | 15.699 | 31 | −77343.45055 | 4.4877 5.4341 | −3.075 | 0.0088 |
| Our DFT code | r2scan+rvv10 (spin) | 500 | Co2Sn8N4S4O24 | 15.729 | 31 | −77343.45292 | 4.4612 5.4253 | −2.960 | 0.0097 |
| Our DFT code | r2scan+rvv10 (spin) | 500 | Co2Sn8N4S4O24 | 15.796 | 31 | −77343.45607 | 4.4257 5.4014 | −2.882 | 0.0677 |
| Our DFT code | r2scan+rvv10 (spin) | 500 | Co2Sn8N4S4O24 | 15.796 | 31 | −77343.46748 | 4.4312 5.4035 | −2.898 | 0.0102 |
| Our DFT code | r2scan+rvv10 (spin) | 500 | Co2Sn8N4S4O24 | 15.792 | 31 | −77343.46831 | 4.4347 5.4074 | −2.903 | 0.0091 |
| Our DFT code | r2scan+rvv10 (spin) | 500 | Co2Sn8N4S4O24 | 15.777 | 31 | −77343.46877 | 4.4475 5.4162 | −2.929 | 0.0099 |

Further known sources of error: the choice of spin order or orbital filling.
